# Searches of neighbouring compositions: ZrTa2In3F23

DFT here is VASP in r²SCAN+rVV10. “The potential” is a learned interatomic potential.

TaIn3F14, as DFT relaxed it:
P1; a 5.484, b 8.635, c 10.839, α 108.3, β 90.0, γ 104.8
Ta 0.501 0.998 0.049
Ta 0.499 0.002 0.550
In 0.000 0.998 0.335
In 0.249 0.499 0.945
In 0.751 0.500 0.194
In 0.000 0.001 0.836
In 0.249 0.499 0.445
In 0.751 0.502 0.696
F 0.759 0.878 0.955
F 0.942 0.551 0.874
F 0.888 0.751 0.207
F 0.392 0.757 0.057
F 0.112 0.249 0.832
F 0.251 0.124 0.010
F 0.745 0.004 0.682
F 0.058 0.447 0.097
F 0.557 0.451 0.017
F 0.255 0.996 0.181
F 0.295 0.870 0.383
F 0.443 0.550 0.793
F 0.608 0.244 0.678
F 0.704 0.130 0.948
F 0.749 0.876 0.448
F 0.942 0.550 0.372
F 0.884 0.754 0.710
F 0.388 0.759 0.554
F 0.115 0.247 0.334
F 0.240 0.122 0.516
F 0.733 0.002 0.190
F 0.059 0.453 0.599
F 0.557 0.454 0.519
F 0.267 0.997 0.688
F 0.295 0.864 0.885
F 0.442 0.544 0.291
F 0.613 0.241 0.175
F 0.704 0.136 0.453
Ta has 8 F at 1.95–2.07 Å; In has 6 or 8 F at 2.05–2.39 Å.

The relaxation of TaIn3F14 on the coarser k-mesh, printed by the script:
step   energy/eV  volume/Å³  force/(eV/Å)  pressure/GPa  cycles
   1  -423.12218    471.438        0.3537         2.147      12
   2  -423.12533    462.055        0.3686         3.066      13
   3  -423.21948    468.822        0.1667          0.01      13
   4  -423.21367    473.599        0.0976         -0.79      16
   5  -423.23205    470.977         0.039        -0.073      15
   6  -423.23114    467.699        0.0897         0.121      16
   7  -423.23358    469.129         0.025         0.265      23
   8  -423.23557    469.262        0.0381        -0.103      15

VASP's OSZICAR for TaIn3F14, on the final 5×3×3 k-mesh:
       N       E                     dE             d eps       ncg     rms          rms(c)
DAV:   1    -0.423636875895E+03   -0.42364E+03   -0.83427E+00 16756   0.299E+01    0.562E+01
DAV:   2    -0.423225013790E+03    0.41186E+00   -0.11042E+00 17524   0.151E+01    0.333E+01
DAV:   3    -0.423245859913E+03   -0.20846E-01   -0.33774E-01 17444   0.654E+00    0.309E+00
DAV:   4    -0.423234608905E+03    0.11251E-01   -0.95223E-02 16884   0.444E+00    0.113E+00
DAV:   5    -0.423235524795E+03   -0.91589E-03   -0.10945E-02 17500   0.153E+00    0.501E-01
DAV:   6    -0.423235594314E+03   -0.69519E-04   -0.15721E-03 17540   0.456E-01    0.116E-01
DAV:   7    -0.423235604533E+03   -0.10218E-04   -0.28736E-04 14884   0.213E-01    0.394E-02
DAV:   8    -0.423235607669E+03   -0.31365E-05   -0.50217E-05  8940   0.892E-02
   1 F= -.42323561E+03 E0= -.42323561E+03  d E =-.500366E-32

Ta4InF23, as DFT relaxed it:
P1; a 5.058, b 8.392, c 9.883, α 94.4, β 102.1, γ 102.8
Ta 0.437 0.538 0.519
Ta 0.775 0.921 0.328
Ta 0.748 0.477 0.997
Ta 0.243 0.042 0.803
In 0.233 0.207 0.203
F 0.496 0.779 0.189
F 0.241 0.091 0.004
F 0.392 0.720 0.621
F 0.106 0.856 0.374
F 0.562 0.604 0.888
F 0.533 0.278 0.863
F 0.716 0.995 0.499
F 0.536 0.079 0.261
F 0.039 0.493 0.910
F 0.654 0.704 0.416
F 0.929 0.644 0.139
F 0.460 0.403 0.102
F 0.501 0.376 0.373
F 0.315 0.056 0.629
F 0.266 0.384 0.615
F 0.116 0.515 0.374
F 0.563 0.973 0.880
F 0.048 0.152 0.372
F 0.791 0.527 0.615
F 0.913 0.313 0.105
F 0.993 0.841 0.774
F 0.989 0.175 0.780
F 0.914 0.981 0.157
Ta has 6 or 7 F at 1.83–2.14 Å; In has 7 F at 2.07–2.21 Å.

The relaxation of Ta4InF23 on the coarser k-mesh, printed by the script:
step   energy/eV  volume/Å³  force/(eV/Å)  pressure/GPa  cycles
   1  -384.25076    408.206        0.4345         1.692      12
   2  -384.26709    400.094        0.4433         2.071      13
   3  -384.30385    394.231        0.2665        -0.353      12
   4  -384.31331    395.429        0.1239        -0.349      16
   5  -384.32142    396.346        0.0947         0.108      17
   6  -384.32173    395.206        0.1102         0.176      15
   7  -384.32348    396.655        0.0284        -0.032      19

VASP's OSZICAR for Ta4InF23, on the final 5×3×3 k-mesh:
       N       E                     dE             d eps       ncg     rms          rms(c)
DAV:   1    -0.384440839463E+03   -0.38444E+03   -0.65617E+00 11984   0.158E+01    0.870E+01
DAV:   2    -0.384322000537E+03    0.11884E+00   -0.66200E-01 12760   0.754E+00    0.530E+01
DAV:   3    -0.384329217909E+03   -0.72174E-02   -0.75979E-02 12448   0.372E+00    0.249E+00
DAV:   4    -0.384327118797E+03    0.20991E-02   -0.12498E-02 13064   0.134E+00    0.723E-01
DAV:   5    -0.384327228285E+03   -0.10949E-03   -0.49267E-03 12544   0.513E-01    0.184E-01
DAV:   6    -0.384327064133E+03    0.16415E-03   -0.41166E-04 11072   0.302E-01    0.816E-02
DAV:   7    -0.384327035654E+03    0.28479E-04   -0.33350E-04 12136   0.161E-01    0.316E-02
DAV:   8    -0.384327017874E+03    0.17780E-04   -0.55637E-05  9320   0.103E-01    0.241E-02
DAV:   9    -0.384327009066E+03    0.88080E-05   -0.12970E-05  5408   0.339E-02    0.864E-03
DAV:  10    -0.384327004940E+03    0.41259E-05   -0.59479E-06  5144   0.531E-02
   1 F= -.38432700E+03 E0= -.38432700E+03  d E =-.196567E-62

Zr2InF11, as DFT relaxed it:
C2/c; a 16.960, b 5.365, c 9.712, α 90.0, β 124.1, γ 90.0
Zr 8f 0.069 0.750 0.000
In 4c 0.750 0.250 0.500
F 8f 0.856 0.472 0.519
F 8f 0.190 0.750 0.245
F 8f 0.929 0.888 0.921
F 8f 0.172 0.061 0.479
F 8f 0.034 0.547 0.142
F 4e 0.000 0.146 0.250
Zr has 8 F at 2.04–2.19 Å; In has 6 F at 2.06–2.08 Å.

The relaxation of Zr2InF11 on the coarser k-mesh, printed by the script:
step   energy/eV  volume/Å³  force/(eV/Å)  pressure/GPa  cycles
   1  -307.64557     363.94        0.2592         1.917       9
   2  -307.61703    371.266        0.2462         0.555      12
   3  -307.68788    364.903        0.0355        -0.172      12
   4  -307.68775    366.089        0.0402        -0.267      13
   5  -307.69335    365.394        0.0109         0.198      12
   6   -307.6931    365.906        0.0022        -0.014      18

VASP's OSZICAR for Zr2InF11, on the final 5×3×3 k-mesh:
       N       E                     dE             d eps       ncg     rms          rms(c)
DAV:   1    -0.307833621293E+03   -0.30783E+03   -0.75011E+00 12100   0.208E+01    0.305E+00
DAV:   2    -0.307710377429E+03    0.12324E+00   -0.53359E-01 12468   0.591E+00    0.214E+00
DAV:   3    -0.307692238530E+03    0.18139E-01   -0.16188E-01 13188   0.251E+00    0.116E+00
DAV:   4    -0.307695728482E+03   -0.34900E-02   -0.41524E-02 13108   0.187E+00    0.516E-01
DAV:   5    -0.307693865214E+03    0.18633E-02   -0.77850E-03 12876   0.805E-01    0.121E-01
DAV:   6    -0.307693634235E+03    0.23098E-03   -0.21069E-03 13132   0.429E-01    0.110E-01
DAV:   7    -0.307693627078E+03    0.71576E-05   -0.18114E-04 12284   0.117E-01    0.458E-02
DAV:   8    -0.307693622055E+03    0.50223E-05   -0.12849E-05  6420   0.497E-02
   1 F= -.30769362E+03 E0= -.30769362E+03  d E =-.223733E-21

Zr2TaF13, as DFT relaxed it:
Cm; a 17.562, b 7.707, c 6.560, α 90.0, β 98.4, γ 90.0
Zr 4b 0.279 0.731 0.994
Zr 4b 0.714 0.771 0.464
Ta 2a 0.478 0.000 0.020
Ta 2a 0.524 0.500 0.540
F 4b 0.312 0.254 0.312
F 4b 0.685 0.186 0.765
F 4b 0.598 0.319 0.448
F 4b 0.394 0.182 0.039
F 4b 0.464 0.676 0.618
F 4b 0.547 0.821 0.004
F 2a 0.265 0.000 0.981
F 4b 0.305 0.790 0.700
F 2a 0.732 0.000 0.102
F 4b 0.684 0.290 0.154
F 2a 0.482 0.500 0.261
F 2a 0.436 0.000 0.743
F 2a 0.598 0.500 0.778
F 2a 0.482 0.000 0.307
F 2a 0.276 0.500 0.534
F 2a 0.721 0.500 0.478
F 2a 0.338 0.500 0.934
F 2a 0.647 0.000 0.396
Zr has 8 F at 2.08–2.15 Å; Ta has 6 F at 1.84–2.06 Å.

The relaxation of Zr2TaF13 on the coarser k-mesh, printed by the script:
step   energy/eV  volume/Å³  force/(eV/Å)  pressure/GPa  cycles
   1  -394.34768    444.274        0.4063         1.702      10
   2  -394.34486    435.435        0.4176          2.47      11
   3  -394.39864    439.501        0.0448         0.049      13
   4  -394.40007    439.206        0.0272         0.046      13

VASP's OSZICAR for Zr2TaF13, on the final 4×4×3 k-mesh:
       N       E                     dE             d eps       ncg     rms          rms(c)
DAV:   1    -0.394644351449E+03   -0.39464E+03   -0.90656E+00 11864   0.160E+01    0.592E+01
DAV:   2    -0.394411148966E+03    0.23320E+00   -0.72200E-01 12816   0.684E+00    0.342E+01
DAV:   3    -0.394411681470E+03   -0.53250E-03   -0.22511E-01 12800   0.272E+00    0.412E+00
DAV:   4    -0.394404319334E+03    0.73621E-02   -0.26183E-02 13056   0.167E+00    0.422E-01
DAV:   5    -0.394403484152E+03    0.83518E-03   -0.48725E-03 13016   0.327E-01    0.308E-01
DAV:   6    -0.394403289353E+03    0.19480E-03   -0.92977E-04 13208   0.268E-01    0.141E-01
DAV:   7    -0.394403265741E+03    0.23612E-04   -0.10521E-04 12168   0.964E-02    0.190E-02
DAV:   8    -0.394403256883E+03    0.88585E-05   -0.15598E-05  5776   0.214E-02
   1 F= -.39440326E+03 E0= -.39440326E+03  d E =-.716052E-13

ZrF4, as DFT relaxed it:
P21/c; a 5.561, b 5.583, c 7.955, α 90.0, β 106.5, γ 90.0
Zr 4e 0.788 0.330 0.330
F 4e 0.142 0.340 0.524
F 4e 0.002 0.537 0.207
F 4e 0.478 0.537 0.231
F 4e 0.682 0.247 0.548
Zr has 8 F at 2.04–2.19 Å.

The relaxation of ZrF4 on the coarser k-mesh, printed by the script:
step   energy/eV  volume/Å³  force/(eV/Å)  pressure/GPa  cycles
   1  -224.06791    240.546        0.0409        -1.168       9
   2   -224.0863    237.157        0.0163        -0.091      11
   3   -224.0866    236.813        0.0062         0.077      12

VASP's OSZICAR for ZrF4, on the final 5×4×3 k-mesh:
       N       E                     dE             d eps       ncg     rms          rms(c)
DAV:   1    -0.224345855399E+03   -0.22435E+03   -0.55392E+00  6734   0.155E+01    0.277E+00
DAV:   2    -0.224105993528E+03    0.23986E+00   -0.54236E-01  7680   0.696E+00    0.109E+00
DAV:   3    -0.224087871799E+03    0.18122E-01   -0.11693E-01  7512   0.152E+00    0.552E-01
DAV:   4    -0.224087398482E+03    0.47332E-03   -0.27667E-02  7824   0.141E+00    0.196E-01
DAV:   5    -0.224086858331E+03    0.54015E-03   -0.59795E-03  7680   0.648E-01    0.129E-01
DAV:   6    -0.224086606459E+03    0.25187E-03   -0.93875E-04  7696   0.281E-01    0.349E-02
DAV:   7    -0.224086584117E+03    0.22342E-04   -0.85853E-05  7720   0.669E-02    0.642E-03
DAV:   8    -0.224086581494E+03    0.26229E-05   -0.60052E-06  3232   0.159E-02
   1 F= -.22408658E+03 E0= -.22408658E+03  d E =-.457561E-12

ZrF, as DFT relaxed it:
R-3m; a 3.290, b 3.290, c 20.294, α 90.0, β 90.0, γ 120.0
Zr 6c 0.000 0.000 0.275
F 6c 0.000 0.000 0.120
Zr has 3 F at 2.27 Å.

The relaxation of ZrF on the coarser k-mesh, printed by the script:
step  energy/eV  volume/Å³  force/(eV/Å)  pressure/GPa  cycles
   1  -64.26173     67.344        0.1869        -1.347      11
   2  -64.27332     66.002        0.1713        -0.537      11
   3   -64.3136     64.033        0.1279         0.406      10
   4  -64.33637     63.227        0.2408         0.736      11
   5  -64.33983     63.461        0.0245         0.154      12
   6  -64.33986     63.408        0.0008         0.036      11

VASP's OSZICAR for ZrF, on the final 12×12×5 k-mesh:
       N       E                     dE             d eps       ncg     rms          rms(c)
DAV:   1    -0.643673554234E+02   -0.64367E+02   -0.22454E+00 15280   0.139E+01    0.126E+00
DAV:   2    -0.643438182854E+02    0.23537E-01   -0.70341E-02 19344   0.316E+00    0.646E-01
DAV:   3    -0.643364892144E+02    0.73291E-02   -0.37955E-02 17448   0.129E+00    0.162E-01
DAV:   4    -0.643365682293E+02   -0.79015E-04   -0.19955E-03 19808   0.604E-01    0.635E-02
DAV:   5    -0.643365915143E+02   -0.23285E-04   -0.35061E-04 20160   0.221E-01    0.446E-02
DAV:   6    -0.643365321124E+02    0.59402E-04   -0.15211E-04 19232   0.145E-01    0.695E-03
DAV:   7    -0.643365315406E+02    0.57172E-06   -0.86434E-06 16512   0.246E-02
   1 F= -.64336532E+02 E0= -.64334638E+02  d E =-.378638E-02

F, as DFT relaxed it:
C2/c; a 4.897, b 3.249, c 6.454, α 90.0, β 90.3, γ 90.0
F 8f 0.250 0.153 0.403
.

The relaxation of F on the coarser k-mesh, printed by the script:
step  energy/eV  volume/Å³  force/(eV/Å)  pressure/GPa  cycles
   1  -11.46921     64.891        0.2517         -0.49       9
   2  -11.47731     63.601        0.2609        -0.461      11
   3   -11.5038     59.045        0.2627        -0.284       9
   4  -11.52456     53.926         0.244         0.162       8
   5  -11.52904     50.357        0.1379         0.696       9
   6  -11.53162     51.703        0.0215        -0.104      10
   7  -11.53201     51.661        0.0275         -0.13      10
   8  -11.53315      51.13        0.0532        -0.135       9
   9  -11.53275      50.85        0.0115         0.073       9
  10  -11.53374     51.378        0.0313          0.07       9
  11  -11.53367     51.376        0.0289        -0.119      10
  12  -11.53379     51.334        0.0028             0      10

VASP's OSZICAR for F, on the final 12×12×5 k-mesh:
       N       E                     dE             d eps       ncg     rms          rms(c)
DAV:   1    -0.115342525926E+02   -0.11534E+02   -0.59207E-01 11152   0.127E+01    0.487E-01
DAV:   2    -0.115349986669E+02   -0.74607E-03   -0.16581E-02 15104   0.133E+00    0.302E-01
DAV:   3    -0.115353234047E+02   -0.32474E-03   -0.26188E-03 15980   0.688E-01    0.827E-02
DAV:   4    -0.115352649527E+02    0.58452E-04   -0.63026E-05 18168   0.127E-01    0.514E-02
DAV:   5    -0.115352421095E+02    0.22843E-04   -0.95423E-05 17284   0.167E-01    0.502E-03
DAV:   6    -0.115352432742E+02   -0.11647E-05   -0.10367E-06  9612   0.117E-02
   1 F= -.11535243E+02 E0= -.11535243E+02  d E =-.543828E-11

Ta2F13, as DFT relaxed it:
P-1; a 4.931, b 6.382, c 7.446, α 67.2, β 80.5, γ 80.0
Ta 2i 0.807 0.881 0.283
F 2i 0.583 0.483 0.921
F 1a 0.000 0.000 0.000
F 2i 0.153 0.694 0.346
F 2i 0.932 0.128 0.305
F 2i 0.625 0.772 0.532
F 2i 0.489 0.039 0.165
F 2i 0.772 0.621 0.218
Ta has 6 F at 1.84–2.07 Å.

The relaxation of Ta2F13 on the coarser k-mesh, printed by the script:
step   energy/eV  volume/Å³  force/(eV/Å)  pressure/GPa  cycles
   1  -178.48519    243.524        0.3974        -1.037       5
   2  -178.51852    238.685        0.3998        -0.971      18
   3  -178.60341    225.974        0.4852        -0.629      34
   4  -178.67595    215.327        0.5909        -0.206      16
   5  -178.71701    207.994        0.4072         0.259      14
   6  -178.69872    207.554         1.043        -0.137      12
   7  -178.71726    207.994        0.4073         0.256      34
   8  -178.71648    212.181        0.4368        -0.132      17
   9  -178.67801    211.884        1.1375        -0.506      15
  10  -178.73507    211.167        0.0753        -0.013      13
  11  -178.73928    212.209        0.1464        -0.193      14
  12  -178.74066    211.659        0.0383        -0.087      13
  13  -178.74095    211.503        0.0134        -0.034      13

VASP's OSZICAR for Ta2F13, on the final 7×6×5 k-mesh:
       N       E                     dE             d eps       ncg     rms          rms(c)
DAV:   1     0.192201518200E+04    0.19220E+04   -0.67938E+04 34524   0.169E+03
DAV:   2     0.149168197232E+02   -0.19071E+04   -0.17352E+04 49239   0.100E+03
DAV:   3    -0.233323686224E+03   -0.24824E+03   -0.24438E+03 55503   0.323E+02
DAV:   4    -0.240054767690E+03   -0.67311E+01   -0.66794E+01 55539   0.681E+01
DAV:   5    -0.240200628790E+03   -0.14586E+00   -0.14554E+00 53100   0.728E+00
DAV:   6    -0.240208249036E+03   -0.76202E-02   -0.76161E-02 56115   0.181E+00    0.418E+01
DAV:   7    -0.183139058763E+03    0.57069E+02   -0.88559E+00 51714   0.322E+01    0.362E+01
DAV:   8    -0.179363950762E+03    0.37751E+01   -0.39537E+01 54864   0.455E+01    0.340E+01
DAV:   9    -0.179037967435E+03    0.32598E+00   -0.29417E+00 52173   0.164E+01    0.176E+01
DAV:  10    -0.178657474101E+03    0.38049E+00   -0.13334E+00 51840   0.137E+01    0.120E+01
DAV:  11    -0.178835960588E+03   -0.17849E+00   -0.12980E+00 53262   0.111E+01    0.956E+00
DAV:  12    -0.178755838171E+03    0.80122E-01   -0.12010E+00 50427   0.641E+00    0.557E+00
DAV:  13    -0.178763377236E+03   -0.75391E-02   -0.40030E-01 50481   0.727E+00    0.392E+00
DAV:  14    -0.178749817252E+03    0.13560E-01   -0.23761E-01 50715   0.599E+00    0.235E+00
DAV:  15    -0.178757727020E+03   -0.79098E-02   -0.27435E-02 47718   0.143E+00    0.192E+00
DAV:  16    -0.178757910887E+03   -0.18387E-03   -0.59551E-02 51084   0.177E+00    0.936E-01
DAV:  17    -0.178757968439E+03   -0.57553E-04   -0.62714E-03 49734   0.849E-01    0.713E-01
DAV:  18    -0.178757169001E+03    0.79944E-03   -0.29179E-03 48951   0.496E-01    0.312E-01
DAV:  19    -0.178757457992E+03   -0.28899E-03   -0.95559E-04 49320   0.291E-01    0.138E-01
DAV:  20    -0.178757506979E+03   -0.48987E-04   -0.13824E-04 49869   0.919E-02    0.116E-01
DAV:  21    -0.178757495953E+03    0.11026E-04   -0.20223E-04 42354   0.534E-02    0.719E-02
DAV:  22    -0.178757527039E+03   -0.31086E-04   -0.16929E-04 45387   0.533E-02    0.433E-02
DAV:  23    -0.178757543748E+03   -0.16709E-04   -0.21408E-05 38844   0.475E-02    0.290E-02
DAV:  24    -0.178757547163E+03   -0.34149E-05   -0.31809E-05 38943   0.417E-02
   1 F= -.17875755E+03 E0= -.17874095E+03  d E =-.332033E-01  mag=     1.0011

Ta2F5, as DFT relaxed it:
Im-3m; a 8.123, b 8.123, c 8.123, α 90.0, β 90.0, γ 90.0
Ta 12e 0.000 0.000 0.760
F 6b 0.000 0.500 0.000
F 24h 0.500 0.245 0.245
Ta has 5 F at 2.07–2.11 Å.

The relaxation of Ta2F5 on the coarser k-mesh, printed by the script:
step   energy/eV  volume/Å³  force/(eV/Å)  pressure/GPa  cycles
   1  -409.50338    274.804        0.2889        -1.843      21
   2    -409.544    269.344        0.2575        -0.222      14
   3  -409.55006    268.038        0.0119        -0.019      13

VASP's OSZICAR for Ta2F5, on the final 4×4×4 k-mesh:
       N       E                     dE             d eps       ncg     rms          rms(c)
DAV:   1     0.304481646011E+04    0.30448E+04   -0.11273E+05  3848   0.184E+03
DAV:   2    -0.752440231062E+02   -0.31201E+04   -0.28851E+04  5440   0.104E+03
DAV:   3    -0.476567225993E+03   -0.40132E+03   -0.39283E+03  6208   0.350E+02
DAV:   4    -0.491727569765E+03   -0.15160E+02   -0.14919E+02  6096   0.747E+01
DAV:   5    -0.492310636335E+03   -0.58307E+00   -0.57694E+00  5792   0.117E+01
DAV:   6    -0.492345169353E+03   -0.34533E-01   -0.34436E-01  6296   0.333E+00    0.650E+01
DAV:   7    -0.414774268455E+03    0.77571E+02   -0.88846E+00  4888   0.197E+01    0.566E+01
DAV:   8    -0.417183358208E+03   -0.24091E+01   -0.10700E+02  5776   0.623E+01    0.382E+01
DAV:   9    -0.414326109457E+03    0.28572E+01   -0.56510E+00  5960   0.145E+01    0.188E+01
DAV:  10    -0.410192314221E+03    0.41338E+01   -0.69742E+00  5752   0.171E+01    0.124E+01
DAV:  11    -0.409687422115E+03    0.50489E+00   -0.12220E+00  5760   0.762E+00    0.157E+01
DAV:  12    -0.409594456855E+03    0.92965E-01   -0.16027E+00  5920   0.989E+00    0.126E+01
DAV:  13    -0.409608626894E+03   -0.14170E-01   -0.71326E-02  5616   0.141E+00    0.105E+01
DAV:  14    -0.409562547783E+03    0.46079E-01   -0.27857E-01  6072   0.378E+00    0.376E+00
DAV:  15    -0.409557592793E+03    0.49550E-02   -0.17203E-02  5408   0.778E-01    0.443E-01
DAV:  16    -0.409557944757E+03   -0.35196E-03   -0.48647E-03  5632   0.361E-01    0.154E-01
DAV:  17    -0.409557636728E+03    0.30803E-03   -0.18818E-03  5696   0.271E-01    0.190E-01
DAV:  18    -0.409557648212E+03   -0.11484E-04   -0.14751E-04  5560   0.594E-02    0.138E-01
DAV:  19    -0.409557640669E+03    0.75433E-05   -0.18105E-04  5280   0.992E-02    0.292E-02
DAV:  20    -0.409557628780E+03    0.11888E-04   -0.10547E-05  2384   0.348E-02    0.307E-02
DAV:  21    -0.409557628888E+03   -0.10743E-06   -0.32344E-05  4064   0.227E-02
   1 F= -.40955763E+03 E0= -.40955763E+03  d E =-.484841E-16  mag=     1.0000

The lowest states of the two searches for TaF5, in the potential:
group  atoms  Å³/atom  meV/atom
C2/m      24    13.78       0.0
C2/m      24    13.78       0.0
C2/c      12    13.58       1.4
C2/c      12    13.58       1.4
P-1       24    14.97       4.3
P-1       24    14.98       4.3
P21/c     24    14.01       5.9
P21/c     24    14.01       5.9
P-1       24    14.76       7.0
P-1       24    14.76       7.0
P21/c     24    14.40       7.2
P21/c     24    14.41       7.2

The lowest of them:
C2/m; a 9.454, b 14.272, c 4.947, α 90.0, β 97.8, γ 90.0
Ta 4i 0.261 0.000 0.242
Ta 4h 0.500 0.296 0.500
F 8j 0.379 0.788 0.626
F 8j 0.389 0.685 0.164
F 8j 0.631 0.903 0.856
F 8j 0.122 0.905 0.380
F 4i 0.129 0.000 0.928
F 4i 0.656 0.000 0.394
Ta has 6 F at 1.83–2.07 Å.

The lowest states of the two searches for Zr3InF15, in the potential:
group  atoms  Å³/atom  meV/atom
R-3c      38    12.21       0.0
R-3c      38    12.21       0.0
C2/m      38    12.19      11.3
C2        38    12.32      14.5
C2        38    12.32      14.5
P1        38    12.09      17.8
P1        38    12.09      17.8
P-1       38    12.54      18.7
P-1       38    12.31      19.6
C2        38    12.35      20.4
C2        38    12.10      20.9
R3m       19    12.45      22.8

The lowest of them:
R-3c; a 12.051, b 12.051, c 11.063, α 90.0, β 90.0, γ 120.0
Zr 18e 0.764 0.097 0.417
In 6a 0.000 0.000 0.250
F 36f 0.615 0.858 0.710
F 18e 0.667 0.045 0.583
F 36f 0.924 0.083 0.360
Zr has 8 F at 2.08–2.11 Å; In has 6 F at 2.06 Å.

The lowest states of the two searches for ZrF4, in the potential:
group  atoms  Å³/atom  meV/atom
P21/c     20    11.78       0.0
P21/c     20    11.78       0.0
Pbca      40    11.75       5.5
P21/c     20    11.81       7.1
P21/c     20    11.81       7.1
Pna21     20    11.81      10.5
Pna21     20    11.81      10.5
P21       60    11.85      12.4
P2/c      10    11.91      14.0
P2/c      10    11.91      14.0
C2221     10    11.59      14.5
C2221     10    11.59      14.5

The lowest of them:
P21/c; a 5.558, b 5.565, c 7.928, α 90.0, β 106.1, γ 90.0
Zr 4e 0.288 0.167 0.330
F 4e 0.019 0.042 0.766
F 4e 0.814 0.758 0.952
F 4e 0.359 0.842 0.478
F 4e 0.505 0.539 0.708
Zr has 8 F at 2.03–2.18 Å.

The lowest states of the two searches for Zr2InF11, in the potential:
group  atoms  Å³/atom  meV/atom
C2/c      28    13.00       0.0
P-1       42    13.02       3.6
P-1       28    12.99       3.6
P21/c     28    12.64       6.1
Pc        28    12.89       6.3
P-1       42    13.02       6.3
P-1       42    13.02       6.3
P1        56    13.03       7.6
P-1       14    13.10       8.2
P-1       14    13.10       8.2
P1        42    13.13       8.3
Pc        28    12.71       9.3

The lowest of them:
C2/c; a 16.931, b 5.353, c 9.706, α 90.0, β 124.2, γ 90.0
Zr 8f 0.569 0.250 0.500
In 4d 0.250 0.750 0.000
F 8f 0.854 0.476 0.017
F 8f 0.688 0.250 0.746
F 8f 0.430 0.388 0.420
F 8f 0.172 0.056 0.981
F 8f 0.032 0.548 0.639
F 4e 0.000 0.150 0.750
Zr has 8 F at 2.03–2.17 Å; In has 6 F at 2.05–2.07 Å.

The lowest states of the two searches for Zr2TaF13, in the potential:
group  atoms  Å³/atom  meV/atom
Cm        32    13.88       0.0
Cm        32    14.03      12.5
P1        32    13.98      13.0
Cm        32    13.97      13.7
P-1       32    13.78      17.4
I41md     32    11.93      18.0
P21       32    12.86      18.2
P1        32    13.67      18.4
P1        32    13.36      21.9
P21/m     32    14.96      25.6
P1        32    14.51      26.5
P21/m     64    15.25      26.5

The lowest of them:
P1; a 6.563, b 7.686, c 9.692, α 113.3, β 97.5, γ 90.0
Zr 0.994 0.049 0.060
Zr 0.465 0.446 0.930
Zr 0.994 0.512 0.060
Zr 0.465 0.987 0.930
Ta 0.020 0.977 0.453
Ta 0.539 0.529 0.556
F 0.310 0.559 0.123
F 0.765 0.003 0.875
F 0.765 0.374 0.875
F 0.310 0.066 0.123
F 0.451 0.783 0.705
F 0.039 0.713 0.284
F 0.614 0.294 0.437
F 0.005 0.223 0.587
F 0.005 0.865 0.587
F 0.613 0.646 0.437
F 0.039 0.073 0.284
F 0.451 0.423 0.705
F 0.982 0.766 0.030
F 0.700 0.016 0.109
F 0.102 0.236 0.969
F 0.155 0.901 0.872
F 0.261 0.489 0.477
F 0.744 0.937 0.373
F 0.779 0.600 0.697
F 0.305 0.982 0.462
F 0.532 0.278 0.053
F 0.155 0.473 0.872
F 0.476 0.724 0.946
F 0.700 0.595 0.109
F 0.932 0.338 0.174
F 0.399 0.151 0.799
Zr has 8 F at 2.07–2.14 Å; Ta has 6 F at 1.83–2.06 Å.

The lowest states of the two searches for Zr3TaF17, in the potential:
group  atoms  Å³/atom  meV/atom
P-1       42    11.42       0.0
Pc        42    11.44       4.8
P21       42    11.46       5.1
P1        42    11.41       7.5
Cc        42    11.49       7.7
P1        42    11.40       8.3
P-1       42    10.75      21.9
P-1       42    10.75      23.5
P1        21    10.82      23.5
P1        21    10.80      23.5
P-1       42    10.79      24.0
P-1       42    14.14      25.1

The lowest of them:
P-1; a 7.655, b 7.904, c 7.931, α 91.1, β 90.5, γ 90.2
Zr 2i 0.674 0.571 0.818
Zr 2i 0.171 0.929 0.202
Zr 2i 0.173 0.426 0.682
Ta 2i 0.325 0.927 0.705
F 2i 0.471 0.757 0.839
F 1g 0.000 0.500 0.500
F 2i 0.289 0.689 0.181
F 2i 0.983 0.242 0.656
F 2i 0.213 0.695 0.676
F 2i 0.452 0.956 0.232
F 2i 0.784 0.597 0.065
F 2i 0.288 0.176 0.696
F 2i 0.715 0.594 0.563
F 2i 0.554 0.532 0.301
F 2i 0.016 0.835 0.037
F 2i 0.521 0.166 0.453
F 2i 0.779 0.032 0.530
F 2i 0.711 0.029 0.050
F 2i 0.064 0.948 0.729
F 2i 0.050 0.469 0.199
F 1e 0.500 0.500 0.000
F 2i 0.781 0.813 0.801
Zr has 8 F at 1.90–2.23 Å; Ta has 8 F at 1.86–2.06 Å.

The lowest states of the two searches for Ta3In2F21, in the potential:
group  atoms  Å³/atom  meV/atom
P1        52    13.34       0.0
P1        26    15.08       0.2
P1        26    15.08       0.2
P1        52    13.40       0.7
P1        26    14.80       2.3
P1        52    13.26       2.7
P1        26    15.39       2.9
P1        26    15.39       2.9
P1        52    16.92       3.6
P1        26    15.54       3.8
P1        26    15.57       4.3
P1        52    15.73       4.4

The lowest of them:
P1; a 7.556, b 9.368, c 11.307, α 107.1, β 90.1, γ 113.7
Ta 0.197 0.304 0.815
Ta 0.869 0.673 0.661
Ta 0.540 0.007 0.512
Ta 0.186 0.320 0.310
Ta 0.880 0.669 0.144
Ta 0.522 0.975 0.006
In 0.655 0.299 0.812
In 0.399 0.657 0.663
In 0.731 0.330 0.328
In 0.349 0.679 0.157
F 0.483 0.432 0.806
F 0.702 0.781 0.746
F 0.038 0.847 0.792
F 0.882 0.773 0.541
F 0.578 0.532 0.597
F 0.235 0.505 0.758
F 0.279 0.448 0.987
F 0.027 0.135 0.865
F 0.589 0.239 0.613
F 0.641 0.145 0.926
F 0.596 0.048 0.694
F 0.352 0.179 0.830
F 0.493 0.789 0.541
F 0.421 0.853 0.827
F 0.276 0.947 0.523
F 0.946 0.331 0.813
F 0.154 0.198 0.646
F 0.833 0.470 0.510
F 0.132 0.673 0.631
F 0.831 0.527 0.759
F 0.740 0.932 0.992
F 0.467 0.353 0.323
F 0.528 0.935 0.168
F 0.875 0.835 0.279
F 0.954 0.768 0.023
F 0.338 0.741 0.990
F 0.613 0.664 0.114
F 0.250 0.460 0.487
F 0.182 0.141 0.348
F 0.678 0.196 0.142
F 0.557 0.131 0.394
F 0.037 0.535 0.099
F 0.315 0.034 0.040
F 0.159 0.799 0.224
F 0.474 0.834 0.349
F 0.911 0.205 0.339
F 0.034 0.456 0.311
F 0.108 0.212 0.143
F 0.722 0.463 0.996
F 0.346 0.514 0.250
F 0.767 0.523 0.245
F 0.802 0.053 0.512
Ta has 7 F at 1.83–2.08 Å; In has 7 or 8 F at 2.04–2.30 Å.

The lowest states of the two searches for TaIn3F14, in the potential:
group  atoms  Å³/atom  meV/atom
P1        36    13.10       0.0
P1        36    13.10       0.0
C2        18    13.04       0.1
C2        18    13.04       0.1
P21       36    13.15       1.0
P1        36    13.24       3.1
P1        36    13.23       3.1
P21       36    13.14       3.7
P2        36    13.14       4.1
P1        36    13.34       7.0
P1        36    13.33       7.0
C2        36    13.31       7.4

The lowest of them:
P1; a 5.515, b 8.673, c 10.829, α 71.8, β 90.0, γ 74.2
Ta 0.494 0.993 0.953
Ta 0.507 0.007 0.450
In 0.994 0.994 0.670
In 0.749 0.501 0.054
In 0.251 0.497 0.808
In 0.006 0.006 0.167
In 0.751 0.499 0.555
In 0.249 0.503 0.301
F 0.225 0.886 0.037
F 0.054 0.547 0.127
F 0.116 0.747 0.792
F 0.600 0.755 0.939
F 0.886 0.252 0.167
F 0.742 0.112 0.001
F 0.256 0.006 0.323
F 0.945 0.451 0.904
F 0.449 0.452 0.980
F 0.747 0.993 0.826
F 0.707 0.878 0.621
F 0.551 0.548 0.204
F 0.397 0.247 0.319
F 0.294 0.123 0.059
F 0.259 0.888 0.558
F 0.056 0.537 0.634
F 0.121 0.758 0.280
F 0.622 0.762 0.455
F 0.876 0.244 0.657
F 0.776 0.114 0.479
F 0.270 0.005 0.805
F 0.944 0.464 0.400
F 0.445 0.466 0.473
F 0.728 0.996 0.307
F 0.687 0.852 0.114
F 0.554 0.535 0.708
F 0.383 0.237 0.834
F 0.313 0.148 0.541
Ta has 8 F at 1.91–2.08 Å; In has 6 or 7 F at 2.03–2.25 Å.

The lowest states of the two searches for Ta4InF23, in the potential:
group  atoms  Å³/atom  meV/atom
P1        28    14.58       0.0
P1        28    15.38       2.1
P1        28    15.37       2.1
P1        56    15.57       2.6
P1        56    14.77       2.7
P1        28    14.95       2.7
P1        28    14.95       2.7
P1        28    15.04       2.8
P1        28    15.47       3.2
P1        28    15.48       3.2
P1        28    15.34       3.3
P1        28    14.85       3.6

The lowest of them:
P1; a 5.119, b 8.462, c 10.007, α 94.0, β 102.4, γ 103.6
Ta 0.435 0.541 0.515
Ta 0.770 0.927 0.327
Ta 0.754 0.473 0.999
Ta 0.247 0.040 0.809
In 0.234 0.203 0.201
F 0.492 0.788 0.189
F 0.238 0.088 0.006
F 0.408 0.715 0.626
F 0.089 0.856 0.372
F 0.558 0.591 0.891
F 0.542 0.272 0.868
F 0.711 0.000 0.493
F 0.541 0.087 0.261
F 0.035 0.494 0.910
F 0.636 0.711 0.412
F 0.926 0.641 0.137
F 0.470 0.393 0.101
F 0.478 0.383 0.363
F 0.312 0.047 0.637
F 0.279 0.381 0.609
F 0.110 0.525 0.381
F 0.560 0.971 0.885
F 0.050 0.151 0.368
F 0.792 0.532 0.601
F 0.931 0.317 0.108
F 0.996 0.841 0.782
F 0.003 0.173 0.782
F 0.910 0.984 0.158
Ta has 6 or 7 F at 1.82–2.13 Å; In has 7 F at 2.05–2.21 Å.

The lowest states of the two searches for Zr3TaInF20, in the potential:
group  atoms  Å³/atom  meV/atom
P1        50    11.79       0.0
P1        50    11.80       1.8
P1        50    11.80       1.9
P1        50    11.81       2.7
P1        50    11.80       2.9
P1        50    12.27       3.1
P1        50    11.81       3.2
P1        50    12.34       3.3
P1        50    12.26       4.8
P1        50    12.17       5.5
P1        50    12.23       5.6
P1        50    12.17       5.6

The lowest of them:
P1; a 6.869, b 8.828, c 10.847, α 113.0, β 90.3, γ 102.0
Zr 0.912 0.665 0.040
Zr 0.665 0.081 0.123
Zr 0.272 0.875 0.323
Zr 0.115 0.261 0.436
Zr 0.469 0.476 0.721
Zr 0.315 0.862 0.837
Ta 0.065 0.276 0.921
Ta 0.866 0.678 0.521
In 0.510 0.460 0.236
In 0.712 0.063 0.636
F 0.247 0.387 0.323
F 0.738 0.562 0.640
F 0.021 0.151 0.721
F 0.965 0.454 0.077
F 0.969 0.793 0.251
F 0.023 0.467 0.877
F 0.696 0.570 0.877
F 0.380 0.665 0.278
F 0.856 0.180 0.510
F 0.321 0.353 0.847
F 0.617 0.937 0.912
F 0.568 0.261 0.282
F 0.581 0.609 0.462
F 0.612 0.269 0.073
F 0.274 0.363 0.070
F 0.985 0.478 0.486
F 0.449 0.988 0.726
F 0.939 0.159 0.037
F 0.212 0.739 0.107
F 0.174 0.065 0.484
F 0.168 0.399 0.649
F 0.212 0.071 0.276
F 0.895 0.176 0.276
F 0.590 0.275 0.684
F 0.050 0.775 0.910
F 0.529 0.952 0.238
F 0.823 0.548 0.323
F 0.773 0.856 0.676
F 0.780 0.206 0.861
F 0.831 0.863 0.474
F 0.490 0.960 0.476
F 0.177 0.072 0.878
F 0.657 0.585 0.114
F 0.125 0.752 0.451
F 0.419 0.343 0.512
F 0.369 0.663 0.882
F 0.361 0.998 0.045
F 0.413 0.675 0.676
F 0.083 0.768 0.675
F 0.804 0.877 0.082
Zr has 8 F at 2.02–2.21 Å; Ta has 8 F at 1.95–2.05 Å; In has 8 F at 2.07–2.27 Å.
